# Thermal expansion and heat capacity: Ga2Ir3Pb3O12, polymorph S23

The nominal charges in Ga2Ir3Pb3O12 are Ga +3, Ir +4, Pb +2 and O -2.

Thermal expansion and heat capacity of polymorph S23, from harmonic phonons in the learned potential
| At 300 K | Value | Error bar | The bar covers |
| --- | --- | --- | --- |
| Volume expansion, first order (10⁻⁶/K) | 14.2 | ±0.7 | supercell, mesh and strain; the two theories |
| Volume expansion, quasi-harmonic over volume (10⁻⁶/K) | 14.2 | ±0.2 | the two theories; the fit's range |
| Grüneisen parameter, αBV/Cv | 0.45 | ±0.02 | supercell, mesh and strain; the two theories |
| Cp (J/(K mol of atoms)) | 19.41 | ±0.01 | supercell, mesh and strain; the expansion's bar |
| Vibrational entropy (J/(K mol of atoms)) | 22.21 | ±0.01 | supercell, mesh and strain |
| Static bulk modulus (GPa) | 72.4 | ±0.1 | supercell, mesh and strain |
| Bulk modulus, quasi-harmonic over volume (GPa) | 69.6 | ±1.2 | the fit's range |
| Cp (J/(g K)) | 0.254 | ±0.001 | supercell, mesh and strain; the expansion's bar |
| Debye temperature of the hot limit, from the mean square frequency (K) | 730 | not calculated | nothing |

Linear expansion of S23 at 300 K, to first order (10⁻⁶/K)
| Run | Along a | Along b | Along c | Least principal value | Middle | Greatest |
| --- | --- | --- | --- | --- | --- | --- |
| Main | −2.4 | 1.0 | 15.7 | −8.0 | 5.1 | 17.1 |
| Repeated with other settings | −1.8 | 2.4 | 14.8 | −6.7 | 5.4 | 16.3 |

Against temperature
| T (K) | Volume expansion, first order (10⁻⁶/K) | Volume expansion, quasi-harmonic over volume (10⁻⁶/K) | Cp, first order (J/(g K)) | Bulk modulus, quasi-harmonic over volume (GPa) |
| --- | --- | --- | --- | --- |
| 100 | 6.9 | 7.4 | 0.112 | 70.4 |
| 200 | 11.6 | 11.9 | 0.201 | 70.0 |
| 300 | 14.2 | 14.2 | 0.254 | 69.6 |
| 400 | 15.6 | 15.3 | 0.281 | 69.3 |
| 600 | 16.7 | 16.0 | 0.306 | 68.9 |
| 900 | 17.3 | 15.8 | 0.319 | 68.4 |

Sources of the error bar on the first-order volume expansion of S23, added in quadrature
| Source | Arithmetic | Change (10⁻⁶/K) |
| --- | --- | --- |
| supercell, mesh and strain | 14.92 − 14.21 | 0.71 |
| the two theories | 14.23 − 14.21 | 0.02 |

Limits and warnings
No bar covers anharmonicity beyond the quasi-harmonic level or the functional's error.
The potential has no spins, so magnetic order, its heat capacity and its coupling to the lattice are left out.
For Ga in S23 42% of the rms force isn't harmonic at 600 K, so that element's motion is rough from there.
No separate long-range electric term is added to the phonons, so the splitting of longitudinal from transverse optical modes is missing at Γ and rough near it.
Values above room temperature assume that the phase survives.

Wall time and hardware
The relaxation and the phonons at rest, under strain and at each volume, with their tests, in the learned potential, for S23 (40 atoms in the cell): 295 s on one H100 and 20 CPU cores, both shared with up to five other calculations.
